# Charges and bonding: SiMo3H22, polymorph S5

Calculated with VASP (r²SCAN+rVV10 and r²SCAN).

The nominal charges in SiMo3H22 are Si +4, Mo +6 and H -1.

Charges and bonding of SiMo3H22 in polymorph S5
Structure: S5 (P1), 52 atoms
Method: Bader basins of the density in r²SCAN with rVV10, by critic2

Bader charges (e) and basin volumes (Å³), as each element's mean (± is the change with lighter settings, and at least 0.01)
Si: +0.98 ± 0.01, nominal charge +4, volume 13.6
Mo: +0.54 ± 0.01, nominal charge +6, volume 14.0, sites from +0.43 to +0.71
H: -0.12 ± 0.01, nominal charge -1, volume 10.7, sites from -0.62 to +0.02
Nominal charges are assumed with the formula, for every polymorph alike, and need not be this structure's oxidation states

Hirshfeld charges (e), as each element's mean
Si +0.02, Mo +0.15, H -0.02

Least density on the line between neighbours (e/Å³), as a mean, with their mean distance and the ELF there
H–H: 1.85 at 0.74 Å, ELF 1.00
Si–H: 0.73 at 1.55 Å, ELF 0.93
Si–Mo: 0.47 at 2.49 Å, ELF 0.47
Mo–H: 0.40 at 2.01 Å, ELF 0.24
Mo–Mo: 0.32 at 2.87 Å, ELF 0.33
Only the outer shell of Si counts in this ELF, which raises it beside that element even where a bond is ionic. A high value there doesn't show covalent bonding.

Range of the smooth density's electrostatic energy at the nuclei, among each element's sites (eV; not core levels: no exchange, correlation or one-centre terms)
Si 0.00, Mo 0.53, H 1.63

Wall time and hardware
Rough PBE steps, only to start the orbitals (for the charges), in VASP at 600 eV, 52 atoms of S5 (P1), 39 k-points, 116 bands: 454 s on 16 CPU cores (AMD EPYC)
r²SCAN+rVV10, self-consistent (for the charges), in VASP at 600 eV, 52 atoms of S5 (P1), 39 k-points, 116 bands: 1852 s on 16 CPU cores (AMD EPYC)
r²SCAN+rVV10, ELF of converged orbitals (for the charges), in VASP at 600 eV, 52 atoms of S5 (P1), 39 k-points, 116 bands: 18 s on 16 CPU cores (AMD EPYC)
Rough PBE steps, only to start the orbitals (for the charges' error bars), in VASP at 500 eV, 52 atoms of S5 (P1), 21 k-points, 115 bands: 202 s on 16 CPU cores (AMD EPYC)
r²SCAN, self-consistent (for the charges' error bars), in VASP at 500 eV, 52 atoms of S5 (P1), 21 k-points, 115 bands: 720 s on 16 CPU cores (AMD EPYC)
Bader basins in critic2, 52 atoms of S5 (P1), grid 48×80×576: 9.7 s with 16 CPU threads (AMD EPYC)
Hirshfeld charges in critic2, 52 atoms of S5 (P1), grid 48×80×576: 21.8 s with 16 CPU threads (AMD EPYC)
